# Phonons of Au in DFT: Sm4Au3Br11

Calculated with VASP (r²SCAN+rVV10) and phonopy.

## The displacements

| Run | Atom | Displacement (Å) | Energy above the undisplaced cell (meV) | Restoring force over displacement (eV/Å²) | Electronic steps |
| --- | --- | --- | --- | --- | --- |
| 1 | Au 1 | −0.0047 −0.0189 −0.0047 | 1.22 | 6.091 | 9 |
| 2 | Au 1 | 0.0047 0.0189 0.0047 | 1.22 | 6.094 | 9 |

## The run that the report quotes

```
DAV:   3    -0.133454512778E+04   -0.17550E-01   -0.38417E-01 22836   0.292E+00    0.127E+00
DAV:   4    -0.133452304022E+04    0.22088E-01   -0.91323E-02 22952   0.197E+00    0.192E-01
DAV:   5    -0.133452383387E+04   -0.79365E-03   -0.37080E-03 22716   0.490E-01    0.103E-01
DAV:   6    -0.133452396794E+04   -0.13407E-03   -0.25777E-04 24102   0.111E-01    0.311E-02
DAV:   7    -0.133452399793E+04   -0.29986E-04   -0.23279E-05 20782   0.275E-02    0.122E-02
DAV:   8    -0.133452400115E+04   -0.32242E-05   -0.11941E-06  8862   0.110E-02    0.794E-03
DAV:   9    -0.133452400154E+04   -0.39529E-06   -0.10146E-06  8118   0.673E-03
   1 F= -.13345240E+04 E0= -.13345023E+04  d E =-.434809E-01
```

```
  FREE ENERGIE OF THE ION-ELECTRON SYSTEM (eV)
  ---------------------------------------------------
  free  energy   TOTEN  =     -1334.52400154 eV

  energy  without entropy=    -1334.48052060  energy(sigma->0) =    -1334.50226107
 POSITION                                       TOTAL-FORCE (eV/Angst)
 -----------------------------------------------------------------------------------
     -2.04666     -8.18666     -2.04666        -0.027500     -0.115530     -0.027500
     -2.05138     -6.15414     -0.00000        -0.001663      0.024067      0.027283
     -2.05138     -4.10276      2.05138        -0.000032     -0.001337     -0.001833
     -2.05138     -2.05138      4.10276        -0.000321      0.000725     -0.000321
     -4.10276     -8.20552      4.10276         0.001790     -0.001129     -0.000009
     -6.15414     -2.05138     -0.00000         0.009799     -0.007248      0.009799
     -6.15414     -0.00000      2.05138        -0.000508     -0.001475      0.001324
     -0.00000     -4.10276      4.10276        -0.001730      0.011741     -0.016764
     -2.05138    -10.25689      4.10276         0.000074      0.006103      0.000074
     -2.05138     -2.05138      0.00000         0.024702      0.021853     -0.002651
     -4.10276     -2.05138      2.05138        -0.001108      0.000166     -0.001108
     -4.10276     -0.00000      4.10276        -0.000917     -0.007403     -0.000020
     -6.15414     -6.15414      4.10276         0.027283      0.024067     -0.001663
     -6.15414      2.05138      0.00000        -0.000443      0.005701     -0.000443
     -0.00000     -2.05138      2.05138        -0.001493      0.012036     -0.016643
     -4.10276     -0.00000      0.00000         0.001324     -0.001475     -0.000508
     -4.10276      2.05138      2.05138        -0.000138      0.001172     -0.000138
     -6.15414     -4.10276      2.05138         0.000076     -0.000024     -0.000761
     -2.05138     -0.00000      2.05138        -0.000020     -0.007403     -0.000917
     -4.10276     -6.15414      2.05138         0.000188      0.000493      0.000188
     -4.10276     -4.10276      4.10276        -0.001833     -0.001337     -0.000032
     -2.05138     -8.20552      2.05138        -0.000009     -0.001129      0.001790
     -2.05138     -6.15414      4.10276         0.009296     -0.008241      0.009296
     -2.05138      2.05138      0.00000        -0.016764      0.011741     -0.001730
     -6.15414     -2.05138      4.10276        -0.002651      0.021853      0.024702
     -4.10276      4.10276      0.00000        -0.016643      0.012036     -0.001493
     -4.10276     -4.10276     -0.00000        -0.000761     -0.000024      0.000076
 -----------------------------------------------------------------------------------
    total drift:                               -0.000022      0.000243     -0.000022
```

## Frequencies at the wave vectors that the supercell holds, in THz

(0.333, 0.333, 0.333): 1.44 1.44 3.79

(0.111, 0.444, 0.111): 1.53 1.83 4.01

(0.111, −0.222, −0.222): 1.73 1.73 3.54

(0.000, 0.333, −0.333): 2.01 3.40 3.49

(0.444, −0.222, 0.444): 2.22 2.90 3.95
